# A search for the voltage window for F1-1: MnSn4HN3

Its self-consistent runs, the preliminary ones and those for corrections included. Energies and band edges depend on the cutoff and k-points, and different programs and functionals share no zero
| Program | Functional | Cutoff (eV) | Cell | Å³/atom | k-points | Energy (eV) | Pressure (GPa) | Largest force (eV/Å) |
| --- | --- | --- | --- | --- | --- | --- | --- | --- |
| VASP | r2scan+rvv10 (spin) | 500 | N4 | 22.291 | 15 | −36.05273 |  | 0.8849 |
| VASP | r2scan+rvv10 | 600 | N4 | 20.298 | 9 | −36.10098 | 0.019 | 0.0264 |
| VASP | r2scan+rvv10 | 600 | N4 | 20.020 | 9 | −36.10134 | 0.048 | 0.0305 |
| VASP | r2scan+rvv10 | 600 | N4 | 20.020 | 39 | −36.10165 | −0.016 | 0.0299 |
| VASP | r2scan+rvv10 (spin) | 500 | H12N4 | 7.914 | 8 | −82.50638 |  | 0.1259 |
| VASP | r2scan+rvv10 | 600 | H12N4 | 7.282 | 6 | −82.60072 | −0.082 | 0.0177 |
| VASP | r2scan+rvv10 | 600 | H12N4 | 7.282 | 22 | −82.60153 | −0.387 | 0.0177 |
| VASP | r2scan+rvv10 (spin) | 500 | Mn1N1 | 9.319 | 16 | −26.23013 |  | 0.0000 |
| VASP | r2scan+rvv10 (spin) | 600 | Mn1N1 | 9.189 | 47 | −26.25809 | 0.049 | 0.0000 |
| VASP | r2scan+rvv10 (spin) | 500 | Mn2N2 | 9.189 | 144 | −52.73777 |  | 0.0000 |
| VASP | r2scan+rvv10 (spin) | 500 | Mn1N1 | 9.189 | 104 | −26.24740 |  | 0.0000 |
| VASP | r2scan+rvv10 (spin) | 500 | Mn1N1 | 9.189 | 84 | −26.24663 |  | 0.0000 |
| VASP | r2scan+rvv10 (spin) | 500 | Mn2N2 | 9.189 | 144 | −51.90851 |  | 0.0000 |
| VASP | r2scan+rvv10 (spin) | 500 | Mn4N4 | 9.189 | 89 | −105.03354 |  | 0.0000 |
| VASP | r2scan+rvv10 (spin) | 500 | Mn1N1 | 9.189 | 119 | −26.24878 |  | 0.0000 |
| VASP | r2scan+rvv10 (spin) | 500 | Mn4N4 | 9.189 | 98 | −104.74776 |  | 0.8227 |
| VASP | r2scan+rvv10 (spin) | 600 | Mn2N2 | 9.164 | 30 | −52.77361 | −0.189 | 0.0000 |
| VASP | r2scan+rvv10 (spin) | 600 | Mn2N2 | 9.164 | 275 | −52.75892 | −0.918 | 0.0000 |
| VASP | r2scan+rvv10 (spin) | 500 | Sn6N8 | 13.177 | 4 | −217.73994 |  | 0.0009 |
| VASP | r2scan+rvv10 | 600 | Sn6N8 | 13.102 | 4 | −217.76722 | 0.068 | 0.0017 |
| VASP | r2scan+rvv10 | 600 | Sn6N8 | 13.102 | 10 | −217.82065 | 0.183 | 0.0063 |
| VASP | r2scan+rvv10 (spin) | 500 | Li4H8N4 | 7.765 | 9 | −88.71265 |  | 0.1082 |
| VASP | r2scan+rvv10 | 600 | Li4H8N4 | 7.695 | 8 | −88.78451 | 0.052 | 0.0145 |
| VASP | r2scan+rvv10 | 600 | Li4H8N4 | 7.695 | 26 | −88.78454 | −0.236 | 0.0152 |
| VASP | r2scan+rvv10 (spin) | 500 | Li4Sn4H24N12 | 13.904 | 5 | −319.13894 |  | 0.2778 |
| VASP | r2scan+rvv10 | 600 | Li4Sn4H24N12 | 10.596 | 4 | −320.22009 | −0.045 | 0.0427 |
| VASP | r2scan+rvv10 | 600 | Li4Sn4H24N12 | 10.550 | 5 | −320.23718 | 0.094 | 0.0163 |
| VASP | r2scan+rvv10 | 600 | Li4Sn4H24N12 | 10.550 | 18 | −320.23612 | −0.167 | 0.0150 |
